# Excerpts of the DFT runs: NiH2BrN

Calculated with VASP (r²SCAN+rVV10).

The nominal charges in NiH2BrN are Ni +2, H +1, Br -1 and N -3.

VASP, the last line of OSZICAR for every state that had DFT:
polymorph S2, state S2, 20 atoms: 1 F= -.17256491E+03 E0= -.17256491E+03  d E =-.341234E-18  mag=     4.0005
    E0 / atoms = -172.56491 / 20 = -8.62825 eV
polymorph S1, state S1, 20 atoms: 1 F= -.17255626E+03 E0= -.17255626E+03  d E =-.145415E-32  mag=     4.0000
    E0 / atoms = -172.55626 / 20 = -8.62781 eV
polymorph S6, state S6, 60 atoms: 1 F= -.51756346E+03 E0= -.51756346E+03  d E =-.943366E-49  mag=    11.9998
    E0 / atoms = -517.56346 / 60 = -8.62606 eV
polymorph S3, state S3, 40 atoms: 1 F= -.34502348E+03 E0= -.34502348E+03  d E =-.167733E-48  mag=     8.0005
    E0 / atoms = -345.02348 / 40 = -8.62559 eV
polymorph S5, state S5, 40 atoms: 1 F= -.34501990E+03 E0= -.34501990E+03  d E =-.373102E-42  mag=     8.0003
    E0 / atoms = -345.01990 / 40 = -8.62550 eV
polymorph S9, state S9, 40 atoms: 1 F= -.34500902E+03 E0= -.34500902E+03  d E =-.676592E-11  mag=     8.0003
    E0 / atoms = -345.00902 / 40 = -8.62523 eV
polymorph S4, state S4, 20 atoms: 1 F= -.17249326E+03 E0= -.17249326E+03  d E =-.601571E-23  mag=     4.0001
    E0 / atoms = -172.49326 / 20 = -8.62466 eV
polymorph S10, state S10, 20 atoms: 1 F= -.17247626E+03 E0= -.17247626E+03  d E =-.372303E-14  mag=     4.0002
    E0 / atoms = -172.47626 / 20 = -8.62381 eV
polymorph S8, state S8, 40 atoms: 1 F= -.34494744E+03 E0= -.34494744E+03  d E =-.520134E-56  mag=     8.0008
    E0 / atoms = -344.94744 / 40 = -8.62369 eV
polymorph S53, state S53, 20 atoms: 1 F= -.17246749E+03 E0= -.17246749E+03  d E =-.626328E-13  mag=     7.9999
    E0 / atoms = -172.46749 / 20 = -8.62337 eV
polymorph S87, state S87, 10 atoms: 1 F= -.86186984E+02 E0= -.86186982E+02  d E =-.332207E-05  mag=     3.9999
    E0 / atoms = -86.18698 / 10 = -8.61870 eV
polymorph S19, state S19, 20 atoms: 1 F= -.17202865E+03 E0= -.17202865E+03  d E =-.986703E-40
    E0 / atoms = -172.02865 / 20 = -8.60143 eV
polymorph S14, state S14, 20 atoms: 1 F= -.17182634E+03 E0= -.17182634E+03  d E =-.184868E-65
    E0 / atoms = -171.82634 / 20 = -8.59132 eV
polymorph S18, state S15, 20 atoms: 1 F= -.17180832E+03 E0= -.17180832E+03  d E =-.700946E-16  mag=     0.0002
    E0 / atoms = -171.80832 / 20 = -8.59042 eV

VASP's OSZICAR for state S53:
       N       E                     dE             d eps       ncg     rms          rms(c)
DAV:   1     0.262949384606E+04    0.26295E+04   -0.64109E+04  7956   0.333E+03
DAV:   2     0.331069899662E+03   -0.22984E+04   -0.21149E+04  8748   0.114E+03
DAV:   3    -0.156848012480E+03   -0.48792E+03   -0.44377E+03  9492   0.665E+02
DAV:   4    -0.224870597987E+03   -0.68023E+02   -0.62861E+02  9416   0.301E+02
DAV:   5    -0.232510187880E+03   -0.76396E+01   -0.73011E+01  9464   0.130E+02
DAV:   6    -0.233456232515E+03   -0.94604E+00   -0.90641E+00  9416   0.294E+01    0.496E+01
DAV:   7    -0.173444783340E+03    0.60011E+02   -0.19654E+02  8168   0.375E+02    0.244E+01
DAV:   8    -0.172022594552E+03    0.14222E+01   -0.17454E+01  8424   0.136E+02    0.119E+01
DAV:   9    -0.172362222371E+03   -0.33963E+00   -0.57517E+00  9136   0.430E+01    0.768E+00
DAV:  10    -0.172415340138E+03   -0.53118E-01   -0.18201E+00  9504   0.204E+01    0.502E+00
DAV:  11    -0.172435908157E+03   -0.20568E-01   -0.54052E-01  9456   0.204E+01    0.168E+00
DAV:  12    -0.172466934936E+03   -0.31027E-01   -0.17281E-01  8384   0.129E+01    0.556E-01
DAV:  13    -0.172465903161E+03    0.10318E-02   -0.21636E-02  9384   0.398E+00    0.396E-01
DAV:  14    -0.172466800658E+03   -0.89750E-03   -0.10502E-02  8720   0.176E+00    0.140E-01
DAV:  15    -0.172467430410E+03   -0.62975E-03   -0.15235E-03  9056   0.139E+00    0.822E-02
DAV:  16    -0.172467546446E+03   -0.11604E-03   -0.63318E-04  8224   0.409E-01    0.549E-02
DAV:  17    -0.172467495684E+03    0.50762E-04   -0.93340E-05  7832   0.456E-01    0.192E-02
DAV:  18    -0.172467489317E+03    0.63669E-05   -0.39075E-05  5880   0.185E-01    0.778E-03
DAV:  19    -0.172467487352E+03    0.19652E-05   -0.75371E-06  4272   0.803E-02
   1 F= -.17246749E+03 E0= -.17246749E+03  d E =-.626328E-13  mag=     7.9999

VASP's OUTCAR for state S53, positions and forces, with the atoms in the order H H H H H H H H N N N N Ni Ni Ni Ni Br Br Br Br:
 POSITION                                       TOTAL-FORCE (eV/Angst)
 -----------------------------------------------------------------------------------
      1.66892      1.66892     -0.79953         0.002598      0.002598     -0.001492
      1.66892      1.66892      0.79953         0.002598      0.002598      0.001492
      2.38550     -2.38550      4.55982        -0.002598      0.002598      0.001492
      2.38550      2.38550      2.96076        -0.002598     -0.002598     -0.001492
     -2.38550      2.38550      4.55982         0.002598     -0.002598      0.001492
      2.38550      2.38550      4.55982        -0.002598     -0.002598      0.001492
     -2.38550      2.38550      2.96076         0.002598     -0.002598     -0.001492
      2.38550     -2.38550      2.96076        -0.002598      0.002598     -0.001492
     -1.93977      1.93977      3.76029         0.000697     -0.000697      0.000000
      2.11465      2.11465      0.00000         0.000697      0.000697      0.000000
      1.93977     -1.93977      3.76029        -0.000697      0.000697      0.000000
      1.93977      1.93977      3.76029        -0.000697     -0.000697     -0.000000
     -0.00000      2.13909      3.76029         0.000000     -0.010467     -0.000000
      4.05442      1.91533      0.00000         0.000000      0.010467      0.000000
      2.13909     -0.00000      3.76029        -0.010467     -0.000000     -0.000000
      1.91533      4.05442      0.00000         0.010467      0.000000      0.000000
      4.05442      0.00000      1.88015         0.000000     -0.000000     -0.000000
     -0.00000      0.00000      5.53924         0.000000     -0.000000     -0.010381
      0.00000      4.05442      1.88015         0.000000     -0.000000     -0.000000
     -0.00000      0.00000      1.98134         0.000000     -0.000000      0.010381
 -----------------------------------------------------------------------------------
    total drift:                                0.000000      0.000000      0.000000
